# A search for the first reaction for S1: Y2Ta2Po

Its self-consistent runs, the preliminary ones and those for corrections included. Energies and band edges depend on the cutoff and k-points, and different programs and functionals share no zero. More runs aren't shown, and the results use them
| Program | Functional | Cutoff (eV) | Cell | Å³/atom | k-points | Energy (eV) | Pressure (GPa) | Largest force (eV/Å) |
| --- | --- | --- | --- | --- | --- | --- | --- | --- |
| VASP | r2scan+rvv10 (spin) | 500 | Ta30 | 18.439 | 5 | −1521.45746 |  | 0.0846 |
| VASP | r2scan+rvv10 | 600 | Ta30 | 18.267 | 7 | −1521.84155 | −0.011 | 0.0128 |
| VASP | r2scan+rvv10 (spin) | 500 | Ta30 | 18.267 | 12 | −1521.55462 |  | 0.0530 |
| VASP | r2scan+rvv10 | 500 | Ta30 | 18.267 | 12 | −1521.55464 |  | 0.0527 |
| VASP | r2scan+rvv10 | 600 | Ta30 | 18.267 | 18 | −1521.74567 | −0.029 | 0.0365 |
| VASP | r2scan+rvv10 (spin) | 500 | Ba4F10 | 16.908 | 8 | −188.24522 |  | 0.0803 |
| VASP | r2scan+rvv10 (spin) | 600 | Ba4F10 | 16.628 | 12 | −188.27629 | −0.018 | 0.0041 |
| VASP | r2scan+rvv10 | 500 | Ba4F10 | 16.628 | 17 | −187.78179 |  | 0.1490 |
| VASP | r2scan+rvv10 (spin) | 500 | Ba4F10 | 16.628 | 17 | −188.26484 |  | 0.0253 |
| VASP | r2scan+rvv10 (spin) | 500 | Ba4F10 | 16.628 | 17 | −187.78176 |  | 0.1479 |
| VASP | r2scan+rvv10 (spin) | 500 | Ba4F10 | 16.628 | 17 | −188.26003 |  | 0.0347 |
| VASP | r2scan+rvv10 (spin) | 500 | Ba4F10 | 16.628 | 17 | −188.25931 |  | 0.0370 |
| VASP | r2scan+rvv10 (spin) | 500 | Ba4F10 | 16.628 | 17 | −188.09515 |  | 0.1698 |
| VASP | r2scan+rvv10 (spin) | 500 | Ba8F20 | 16.628 | 12 | −376.52258 |  | 0.0342 |
| VASP | r2scan+rvv10 (spin) | 600 | Ba4F10 | 16.628 | 42 | −188.26667 | −0.035 | 0.0607 |
| VASP | r2scan+rvv10 (spin) | 500 | Ba1F2 | 19.762 | 10 | −45.63153 |  | 0.0000 |
| VASP | r2scan+rvv10 | 600 | Ba1F2 | 19.520 | 8 | −45.62520 | 0.014 | 0.0000 |
| VASP | r2scan+rvv10 | 600 | Ba1F2 | 19.520 | 20 | −45.62528 | −0.003 | 0.0000 |
| VASP | r2scan+rvv10 (spin) | 500 | Ba4F8 | 17.914 | 10 | −182.44329 |  | 0.0223 |
| VASP | r2scan+rvv10 | 600 | Ba4F8 | 17.558 | 8 | −182.44201 | 0.010 | 0.0231 |
| VASP | r2scan+rvv10 | 600 | Ba4F8 | 17.558 | 28 | −182.44258 | −0.004 | 0.0231 |
| VASP | r2scan+rvv10 (spin) | 500 | Ba2F4 | 17.015 | 10 | −90.81487 |  | 0.0000 |
| VASP | r2scan+rvv10 | 600 | Ba2F4 | 16.470 | 8 | −90.82953 | 0.026 | 0.0000 |
| VASP | r2scan+rvv10 | 600 | Ba2F4 | 16.470 | 24 | −90.82941 | −0.006 | 0.0000 |
| VASP | r2scan+rvv10 (spin) | 500 | Y4F12 | 12.029 | 10 | −186.58084 |  | 0.0474 |
| VASP | r2scan+rvv10 | 600 | Y4F12 | 11.842 | 9 | −186.55187 | 0.027 | 0.0176 |
| VASP | r2scan+rvv10 | 600 | Y4F12 | 11.842 | 30 | −186.55168 | 0.068 | 0.0165 |
